# A search for the first reaction for S1: MnAsTe4F

Its self-consistent runs, the preliminary ones and those for corrections included. Energies and band edges depend on the cutoff and k-points, and different programs and functionals share no zero
| Program | Functional | Cutoff (eV) | Cell | Å³/atom | k-points | Energy (eV) | Pressure (GPa) | Largest force (eV/Å) |
| --- | --- | --- | --- | --- | --- | --- | --- | --- |
| VASP | r2scan+rvv10 (spin) | 500 | Te6As4 | 30.894 | 9 | −208.63854 |  | 0.1947 |
| VASP | r2scan+rvv10 | 600 | Te6As4 | 29.605 | 9 | −208.73645 | −0.020 | 0.0151 |
| VASP | r2scan+rvv10 | 600 | Te6As4 | 29.605 | 29 | −208.77343 | −0.001 | 0.0974 |
| VASP | r2scan+rvv10 (spin) | 500 | Mn1Te2 | 28.590 | 12 | −67.66886 |  | 0.1102 |
| VASP | r2scan+rvv10 (spin) | 600 | Mn1Te2 | 26.371 | 24 | −67.75947 | −0.021 | 0.0014 |
| VASP | r2scan+rvv10 (spin) | 600 | Mn1Te2 | 26.341 | 24 | −67.75934 | −0.006 | 0.0045 |
| VASP | r2scan+rvv10 (spin) | 500 | Mn2Te4 | 26.341 | 78 | −135.31860 |  | 0.0930 |
| VASP | r2scan+rvv10 (spin) | 500 | Mn1Te2 | 26.341 | 65 | −67.76427 |  | 0.0198 |
| VASP | r2scan+rvv10 (spin) | 500 | Mn1Te2 | 26.341 | 50 | −67.76738 |  | 0.0297 |
| VASP | r2scan+rvv10 (spin) | 500 | Mn2Te4 | 26.341 | 25 | −135.35837 |  | 0.1748 |
| VASP | r2scan+rvv10 (spin) | 500 | Mn2Te4 | 26.341 | 66 | −135.28787 |  | 0.0666 |
| VASP | r2scan+rvv10 (spin) | 600 | Mn1Te2 | 26.341 | 173 | −67.77096 | 0.084 | 0.0044 |
| VASP | r2scan+rvv10 (spin) | 500 | Mn1Te2 | 28.590 | 40 | −67.71774 |  | 0.1965 |
| VASP | r2scan+rvv10 (spin) | 500 | Mn2Te4 | 28.590 | 78 | −135.26511 |  | 0.1144 |
| VASP | r2scan+rvv10 (spin) | 500 | Mn1Te2 | 28.590 | 65 | −67.71572 |  | 0.1742 |
| VASP | r2scan+rvv10 (spin) | 500 | Te1Mn1F2 | 21.337 | 10 | −54.59274 |  | 0.1096 |
| VASP | r2scan+rvv10 (spin) | 600 | Te1Mn1F2 | 20.417 | 14 | −54.68551 | 0.010 | 0.0028 |
| VASP | r2scan+rvv10 (spin) | 500 | Te2Mn2F4 | 20.417 | 31 | −109.35763 |  | 0.0177 |
| VASP | r2scan+rvv10 (spin) | 500 | Te1Mn1F2 | 20.417 | 28 | −54.68816 |  | 0.0008 |
| VASP | r2scan+rvv10 (spin) | 500 | Te1Mn1F2 | 20.417 | 21 | −54.67830 |  | 0.0007 |
| VASP | r2scan+rvv10 (spin) | 500 | Te2Mn2F4 | 20.417 | 14 | −109.37866 |  | 0.0117 |
| VASP | r2scan+rvv10 (spin) | 600 | Te1Mn1F2 | 20.417 | 160 | −54.66231 | 0.278 | 0.0032 |
| VASP | r2scan+rvv10 (spin) | 500 | Te1Mn1F1 | 21.511 | 13 | −48.25996 |  | 0.0753 |
| VASP | r2scan+rvv10 (spin) | 600 | Te1Mn1F1 | 20.163 | 28 | −48.33670 | −0.048 | 0.0054 |
| VASP | r2scan+rvv10 (spin) | 600 | Te1Mn1F1 | 20.076 | 24 | −48.37193 | 0.004 | 0.0092 |
| VASP | r2scan+rvv10 (spin) | 500 | Te2Mn2F2 | 20.076 | 86 | −96.71466 |  | 0.0775 |
| VASP | r2scan+rvv10 (spin) | 500 | Te1Mn1F1 | 20.076 | 69 | −48.35582 |  | 0.0443 |
| VASP | r2scan+rvv10 (spin) | 500 | Te1Mn1F1 | 20.076 | 54 | −48.34782 |  | 0.0445 |
| VASP | r2scan+rvv10 (spin) | 500 | Te2Mn2F2 | 20.076 | 27 | −96.70219 |  | 0.0545 |
| VASP | r2scan+rvv10 (spin) | 500 | Te2Mn2F2 | 20.076 | 92 | −96.71463 |  | 0.0662 |
| VASP | r2scan+rvv10 (spin) | 500 | Te4Mn4F4 | 20.076 | 49 | −193.27560 |  | 0.1136 |
| VASP | r2scan+rvv10 (spin) | 600 | Te2Mn2F2 | 19.985 | 22 | −96.79231 | 0.032 | 0.0029 |
| VASP | r2scan+rvv10 (spin) | 600 | Te2Mn2F2 | 19.985 | 112 | −96.79501 | 0.062 | 0.0182 |
| VASP | r2scan+rvv10 (spin) | 500 | Te1Mn1F1 | 21.511 | 50 | −48.29878 |  | 0.1389 |
| VASP | r2scan+rvv10 (spin) | 500 | Te2Mn2F2 | 21.511 | 78 | −96.65507 |  | 0.0660 |
| VASP | r2scan+rvv10 (spin) | 500 | Te1Mn1F1 | 21.511 | 58 | −48.31128 |  | 0.0370 |
| VASP | r2scan+rvv10 (spin) | 600 | Te2Mn2F2 | 19.527 | 21 | −96.81198 | −0.013 | 0.0303 |
| VASP | r2scan+rvv10 (spin) | 600 | Te2Mn2F2 | 19.453 | 26 | −96.83683 | 0.029 | 0.0064 |
| VASP | r2scan+rvv10 (spin) | 500 | Mn2F4 | 13.054 | 12 | −60.77166 |  | 0.0052 |
| VASP | r2scan+rvv10 (spin) | 600 | Mn2F4 | 12.962 | 12 | −60.76404 | −0.040 | 0.0031 |
| VASP | r2scan+rvv10 (spin) | 500 | Mn2F4 | 12.962 | 12 | −60.83609 |  | 0.0489 |
| VASP | r2scan+rvv10 (spin) | 500 | Mn2F4 | 12.962 | 12 | −60.77121 |  | 0.0065 |
| VASP | r2scan+rvv10 (spin) | 500 | Mn4F8 | 12.962 | 6 | −121.60784 |  | 0.0743 |
| VASP | r2scan+rvv10 (spin) | 500 | Mn4F8 | 12.962 | 14 | −121.60605 |  | 0.0508 |
| VASP | r2scan+rvv10 (spin) | 500 | Mn2F4 | 12.962 | 16 | −60.77453 |  | 0.0072 |
| VASP | r2scan+rvv10 (spin) | 500 | Mn4F8 | 12.962 | 9 | −121.54481 |  | 0.0379 |
| VASP | r2scan+rvv10 (spin) | 500 | Mn2F4 | 12.962 | 15 | −60.77092 |  | 0.0069 |
| VASP | r2scan+rvv10 (spin) | 600 | Mn2F4 | 12.962 | 36 | −60.82879 | −0.723 | 0.0454 |
| VASP | r2scan+rvv10 (spin) | 500 | Li1F3 | 11.121 | 16 | −18.66044 |  | 0.1410 |
| VASP | r2scan+rvv10 | 600 | Li1F3 | 10.552 | 10 | −18.66718 | −0.050 | 0.0017 |
| VASP | r2scan+rvv10 | 600 | Li1F3 | 10.552 | 58 | −18.66736 | −0.122 | 0.0028 |
| VASP | r2scan+rvv10 (spin) | 500 | Li4F3 | 9.620 | 14 | −43.44792 |  | 0.6226 |
| VASP | r2scan+rvv10 | 600 | Li4F3 | 9.490 | 20 | −43.52437 | −0.055 | 0.0113 |
| VASP | r2scan+rvv10 | 600 | Li4F3 | 9.490 | 88 | −43.51626 | −0.279 | 0.0108 |
| VASP | r2scan+rvv10 (spin) | 500 | Li1F1 | 8.176 | 20 | −13.27824 |  | 0.0000 |
| VASP | r2scan+rvv10 | 600 | Li1F1 | 7.865 | 16 | −13.28396 | 0.098 | 0.0000 |
| VASP | r2scan+rvv10 | 600 | Li1F1 | 7.865 | 56 | −13.28395 | −0.220 | 0.0000 |
| VASP | r2scan+rvv10 (spin) | 500 | Li2F2 | 9.887 | 21 | −26.37301 |  | 0.0096 |
| VASP | r2scan+rvv10 | 600 | Li2F2 | 9.807 | 15 | −26.37538 | 0.015 | 0.0049 |
| VASP | r2scan+rvv10 | 600 | Li2F2 | 9.807 | 56 | −26.37534 | −0.107 | 0.0024 |
| VASP | r2scan+rvv10 (spin) | 500 | Li1F1 | 8.054 | 20 | −12.66042 |  | 0.0000 |
| VASP | r2scan+rvv10 | 600 | Li1F1 | 7.894 | 19 | −12.66759 | 0.078 | 0.0000 |
| VASP | r2scan+rvv10 | 600 | Li1F1 | 7.894 | 60 | −12.66755 | 0.007 | 0.0000 |
| VASP | r2scan+rvv10 (spin) | 500 | Li6Mn1F8 | 9.143 | 8 | −108.92663 |  | 0.0077 |
| VASP | r2scan+rvv10 (spin) | 600 | Li6Mn1F8 | 9.205 | 4 | −108.91074 | −0.024 | 0.0004 |
| VASP | r2scan+rvv10 (spin) | 500 | Li12Mn2F16 | 9.205 | 10 | −217.84043 |  | 0.0129 |
| VASP | r2scan+rvv10 (spin) | 500 | Li6Mn1F8 | 9.205 | 8 | −108.92415 |  | 0.0142 |
| VASP | r2scan+rvv10 (spin) | 500 | Li6Mn1F8 | 9.205 | 4 | −108.90695 |  | 0.0156 |
| VASP | r2scan+rvv10 (spin) | 600 | Li6Mn1F8 | 9.205 | 10 | −108.91095 | −0.377 | 0.0017 |
| VASP | r2scan+rvv10 (spin) | 500 | Li2Te1 | 23.031 | 8 | −36.88849 |  | 0.0000 |
| VASP | r2scan+rvv10 | 600 | Li2Te1 | 22.937 | 8 | −36.89956 | 0.004 | 0.0000 |
| VASP | r2scan+rvv10 | 600 | Li2Te1 | 22.937 | 20 | −36.91311 | −0.192 | 0.0000 |
| VASP | r2scan+rvv10 (spin) | 500 | Li4Mn4F12 | 10.000 | 10 | −174.54054 |  | 0.0328 |
| VASP | r2scan+rvv10 (spin) | 600 | Li4Mn4F12 | 9.857 | 10 | −174.54101 | −0.007 | 0.0120 |
| VASP | r2scan+rvv10 (spin) | 500 | Li4Mn4F12 | 9.857 | 10 | −174.56306 |  | 0.0167 |
| VASP | r2scan+rvv10 (spin) | 500 | Li4Mn4F12 | 9.857 | 10 | −174.53895 |  | 0.0090 |
| VASP | r2scan+rvv10 (spin) | 500 | Li4Mn4F12 | 9.857 | 10 | −174.60434 |  | 0.0628 |
| VASP | r2scan+rvv10 (spin) | 500 | Li4Mn4F12 | 9.857 | 10 | −174.58560 |  | 0.0566 |
| VASP | r2scan+rvv10 (spin) | 600 | Li4Mn4F12 | 9.857 | 26 | −174.60780 | −0.235 | 0.0653 |
| VASP | r2scan+rvv10 (spin) | 500 | Li3Mn2F7 | 14.325 | 9 | −92.58194 |  | 14.6211 |
| VASP | r2scan+rvv10 (spin) | 600 | Li3Mn2F7 | 12.838 | 9 | −98.25892 | −0.478 | 0.2164 |
| VASP | r2scan+rvv10 (spin) | 600 | Li3Mn2F7 | 11.261 | 9 | −99.04043 | 1.185 | 0.1462 |
| VASP | r2scan+rvv10 (spin) | 600 | Li3Mn2F7 | 11.366 | 9 | −99.06368 | 0.024 | 0.0106 |
| VASP | r2scan+rvv10 (spin) | 500 | Li3Mn2F7 | 11.366 | 12 | −99.07795 |  | 0.0242 |
| VASP | r2scan+rvv10 (spin) | 500 | Li3Mn2F7 | 11.366 | 12 | −99.05679 |  | 0.0231 |
| VASP | r2scan+rvv10 (spin) | 500 | Li6Mn4F14 | 11.366 | 11 | −198.15449 |  | 0.0478 |
| VASP | r2scan+rvv10 (spin) | 500 | Li3Mn2F7 | 11.366 | 14 | −99.05691 |  | 0.0216 |
| VASP | r2scan+rvv10 (spin) | 500 | Li6Mn4F14 | 11.366 | 12 | −198.14814 |  | 0.0435 |
| VASP | r2scan+rvv10 (spin) | 500 | Li3Mn2F7 | 11.366 | 18 | −99.05795 |  | 0.0233 |
| VASP | r2scan+rvv10 (spin) | 500 | Li6Mn4F14 | 11.366 | 12 | −198.15655 |  | 0.0484 |
| VASP | r2scan+rvv10 (spin) | 600 | Li3Mn2F7 | 11.366 | 40 | −99.08297 | −0.061 | 0.0179 |
| VASP | r2scan+rvv10 (spin) | 500 | Li3Mn2F7 | 14.325 | 21 | −92.57124 |  | 14.6221 |
| VASP | r2scan+rvv10 (spin) | 500 | Li3Mn2F7 | 14.325 | 21 | −92.58483 |  | 14.6217 |
| VASP | r2scan+rvv10 (spin) | 500 | Li6Mn4F14 | 14.325 | 15 | −185.22493 |  | 14.6109 |
| VASP | r2scan+rvv10 (spin) | 500 | Li6Mn4F14 | 14.325 | 15 | −185.24789 |  | 14.6101 |
| VASP | r2scan+rvv10 (spin) | 600 | Li6Mn4F14 | 12.053 | 6 | −197.70444 | −0.487 | 0.8057 |
| VASP | r2scan+rvv10 (spin) | 600 | Li6Mn4F14 | 10.520 | 7 | −199.49073 | 0.157 | 0.0236 |
| VASP | r2scan+rvv10 (spin) | 600 | Li6Mn4F14 | 10.543 | 7 | −199.49353 | −0.020 | 0.0184 |
| VASP | r2scan+rvv10 (spin) | 500 | Li3Mn2F7 | 10.544 | 27 | −98.85304 |  | 1.1001 |
| VASP | r2scan+rvv10 (spin) | 500 | Li3Mn2F7 | 10.544 | 27 | −98.86051 |  | 1.1024 |
| VASP | r2scan+rvv10 (spin) | 500 | Li6Mn4F14 | 10.544 | 29 | −197.91992 |  | 1.0200 |
| VASP | r2scan+rvv10 (spin) | 500 | Li3Mn2F7 | 10.544 | 34 | −98.85204 |  | 1.0987 |
| VASP | r2scan+rvv10 (spin) | 600 | Li3Mn2F7 | 10.360 | 9 | −99.65048 | 0.031 | 0.0299 |
| VASP | r2scan+rvv10 (spin) | 600 | Li3Mn2F7 | 10.349 | 9 | −99.65026 | 0.024 | 0.0062 |
| VASP | r2scan+rvv10 (spin) | 500 | Li2Mn6F14 | 11.470 | 8 | −207.61720 |  | 0.0808 |
| VASP | r2scan+rvv10 (spin) | 600 | Li2Mn6F14 | 11.392 | 7 | −207.65006 | −0.029 | 0.0079 |
| VASP | r2scan+rvv10 (spin) | 500 | Li2Mn6F14 | 11.392 | 7 | −207.67340 |  | 0.0364 |
| VASP | r2scan+rvv10 (spin) | 500 | Li2Mn6F14 | 11.392 | 7 | −207.62086 |  | 0.0109 |
| VASP | r2scan+rvv10 (spin) | 500 | Li2Mn6F14 | 11.392 | 7 | −207.68728 |  | 0.0545 |
| VASP | r2scan+rvv10 (spin) | 500 | Li2Mn6F14 | 11.392 | 8 | −207.66131 |  | 0.0483 |
| VASP | r2scan+rvv10 (spin) | 500 | Li2Mn6F14 | 11.392 | 7 | −207.67716 |  | 0.0573 |
| VASP | r2scan+rvv10 (spin) | 600 | Li2Mn6F14 | 11.392 | 18 | −207.71703 | −0.265 | 0.0547 |
| VASP | r2scan+rvv10 (spin) | 500 | Li2Mn2F6 | 10.799 | 13 | −87.20318 |  | 0.0273 |
| VASP | r2scan+rvv10 (spin) | 600 | Li2Mn2F6 | 10.700 | 6 | −87.19792 | −0.008 | 0.0088 |
| VASP | r2scan+rvv10 (spin) | 500 | Li2Mn2F6 | 10.700 | 10 | −87.24932 |  | 0.0560 |
| VASP | r2scan+rvv10 (spin) | 500 | Li2Mn2F6 | 10.700 | 10 | −87.20091 |  | 0.0092 |
| VASP | r2scan+rvv10 (spin) | 500 | Li4Mn4F12 | 10.700 | 16 | −174.43373 |  | 0.0463 |
| VASP | r2scan+rvv10 (spin) | 500 | Li2Mn2F6 | 10.700 | 13 | −87.20820 |  | 0.0082 |
| VASP | r2scan+rvv10 (spin) | 600 | Li2Mn2F6 | 10.700 | 32 | −87.24724 | −0.380 | 0.0431 |
